# A comparison of methods: BaCaPb4Br2O5

The nominal charges in BaCaPb4Br2O5 are Ba +2, Ca +2, Pb +2, Br -1 and O -2.

VASP's OUTCAR for polymorph F1, relaxed in r2SCAN+D3(BJ)
  FREE ENERGIE OF THE ION-ELECTRON SYSTEM (eV)
  ---------------------------------------------------
  free  energy   TOTEN  =     -1382.79888225 eV
  energy  without entropy=    -1382.79888225  energy(sigma->0) =    -1382.79888225
 Edisp (eV)   -5.73664
  in kB      -1.09786    -1.65793    -0.97704     0.00000     0.00000    -0.00000
  external pressure =       -1.24 kB  Pullay stress =        0.00 kB
 VOLUME and BASIS-vectors are now :
 -----------------------------------------------------------------------------
  energy-cutoff  :      600.00
  volume of cell :     1207.25
      direct lattice vectors                 reciprocal lattice vectors
     0.000000000  0.000000000  5.972789535     0.000000000  0.000000000  0.167425956
    13.256551341  0.000000000  0.000000000     0.075434400  0.000000000  0.000000000
     0.000000000 15.247119091  0.000000000     0.000000000  0.065586161  0.000000000
  length of vectors
     5.972789535 13.256551341 15.247119091     0.167425956  0.075434400  0.065586161

VASP's OUTCAR for polymorph F1, relaxed in r2SCAN+D4
  FREE ENERGIE OF THE ION-ELECTRON SYSTEM (eV)
  ---------------------------------------------------
  free  energy   TOTEN  =     -1381.37762410 eV
  energy  without entropy=    -1381.37762410  energy(sigma->0) =    -1381.37762410
  Edisp (eV):   -4.26368
  in kB      -1.07506    -1.34215    -0.86643     0.00000     0.00000     0.00000
  external pressure =       -1.09 kB  Pullay stress =        0.00 kB
 VOLUME and BASIS-vectors are now :
 -----------------------------------------------------------------------------
  energy-cutoff  :      600.00
  volume of cell :     1221.99
      direct lattice vectors                 reciprocal lattice vectors
     0.000000000  0.000000000  5.984197576     0.000000000  0.000000000  0.167106782
    13.264736580  0.000000000  0.000000000     0.075387852  0.000000000  0.000000000
     0.000000000 15.394473144  0.000000000     0.000000000  0.064958378  0.000000000
  length of vectors
     5.984197576 13.264736580 15.394473144     0.167106782  0.075387852  0.064958378

VASP's OUTCAR for polymorph F1, relaxed in r2SCAN+rVV10
  FREE ENERGIE OF THE ION-ELECTRON SYSTEM (eV)
  ---------------------------------------------------
  free  energy   TOTEN  =     -1360.87411471 eV
  energy  without entropy=    -1360.87411471  energy(sigma->0) =    -1360.87411471
  in kB      -1.21403    -2.08325    -1.04087     0.00000     0.00000     0.00000
  external pressure =       -1.45 kB  Pullay stress =        0.00 kB
 VOLUME and BASIS-vectors are now :
 -----------------------------------------------------------------------------
  energy-cutoff  :      600.00
  volume of cell :     1198.17
      direct lattice vectors                 reciprocal lattice vectors
     0.000000000  0.000000000  5.964632313     0.000000000  0.000000000  0.167654928
    13.258327214  0.000000000  0.000000000     0.075424296  0.000000000  0.000000000
     0.000000000 15.151218371  0.000000000     0.000000000  0.066001293  0.000000000
  length of vectors
     5.964632313 13.258327214 15.151218371     0.167654928  0.075424296  0.066001293

VASP's OUTCAR for polymorph F3, relaxed in r2SCAN+D3(BJ)
  FREE ENERGIE OF THE ION-ELECTRON SYSTEM (eV)
  ---------------------------------------------------
  free  energy   TOTEN  =     -1381.91174134 eV
  energy  without entropy=    -1381.91174134  energy(sigma->0) =    -1381.91174134
 Edisp (eV)   -5.83558
  in kB      -0.93154    -1.90467    -0.34952     0.09294    -0.01542     0.27927
  external pressure =       -1.06 kB  Pullay stress =        0.00 kB
 VOLUME and BASIS-vectors are now :
 -----------------------------------------------------------------------------
  energy-cutoff  :      600.00
  volume of cell :     1188.42
      direct lattice vectors                 reciprocal lattice vectors
     6.935582731 -0.004069160 -0.000806472     0.144185196  0.001583151  0.002376289
    -0.134388999 12.245709544 -0.004167819     0.000048227  0.081662704  0.002704192
    -0.225530295 -0.463234589 13.993038891     0.000008324  0.000024414  0.071465047
  length of vectors
     6.935583972 12.246447649 14.002520759     0.144213467  0.081707479  0.071465052

VASP's OUTCAR for polymorph F3, relaxed in r2SCAN+D4
  FREE ENERGIE OF THE ION-ELECTRON SYSTEM (eV)
  ---------------------------------------------------
  free  energy   TOTEN  =     -1380.63924404 eV
  energy  without entropy=    -1380.63924404  energy(sigma->0) =    -1380.63924404
  Edisp (eV):   -4.52973
  in kB      -0.40867    -1.28809     0.19386     0.09646    -0.01827     0.25794
  external pressure =       -0.50 kB  Pullay stress =        0.00 kB
 VOLUME and BASIS-vectors are now :
 -----------------------------------------------------------------------------
  energy-cutoff  :      600.00
  volume of cell :     1195.48
      direct lattice vectors                 reciprocal lattice vectors
     6.960703111 -0.002939656 -0.000248780     0.143664390  0.001557616  0.002360915
    -0.132851856 12.256031130 -0.001738235     0.000034555  0.081593237  0.002684024
    -0.225292566 -0.460877100 14.013376268     0.000002555  0.000010149  0.071360765
  length of vectors
     6.960703736 12.256751270 14.022762883     0.143692230  0.081637378  0.071360766

VASP's OUTCAR for polymorph F3, relaxed in r2SCAN+rVV10
  FREE ENERGIE OF THE ION-ELECTRON SYSTEM (eV)
  ---------------------------------------------------
  free  energy   TOTEN  =     -1360.03763111 eV
  energy  without entropy=    -1360.03763111  energy(sigma->0) =    -1360.03763111
  in kB      -1.31448    -1.90242     0.15867     0.04756    -0.06718     0.13969
  external pressure =       -1.02 kB  Pullay stress =        0.00 kB
 VOLUME and BASIS-vectors are now :
 -----------------------------------------------------------------------------
  energy-cutoff  :      600.00
  volume of cell :     1181.76
      direct lattice vectors                 reciprocal lattice vectors
     6.919809625 -0.013596233  0.026331080     0.144503957  0.001218886  0.002912794
    -0.102766038 12.239826764 -0.023638581     0.000150915  0.081706655  0.002529447
    -0.277608348 -0.431430487 13.952709004    -0.000272447  0.000136127  0.071669458
  length of vectors
     6.919873079 12.240280996 13.962137630     0.144538451  0.081745938  0.071670105

VASP's OUTCAR for polymorph S12, relaxed in r2SCAN+D3(BJ)
  FREE ENERGIE OF THE ION-ELECTRON SYSTEM (eV)
  ---------------------------------------------------
  free  energy   TOTEN  =      -690.83601351 eV
  energy  without entropy=     -690.83601351  energy(sigma->0) =     -690.83601351
 Edisp (eV)   -2.65089
  in kB      -1.04880    -1.09237    -0.86408    -0.04408     0.00316     0.03002
  external pressure =       -1.00 kB  Pullay stress =        0.00 kB
 VOLUME and BASIS-vectors are now :
 -----------------------------------------------------------------------------
  energy-cutoff  :      600.00
  volume of cell :      652.63
      direct lattice vectors                 reciprocal lattice vectors
     6.024060306  0.000197847  0.000197030     0.165999023  0.059695771  0.000324226
    -3.011324754  8.373666481  0.013840911    -0.000003936  0.119419879  0.000426654
    -0.008647048 -0.046222614 12.937564893    -0.000002524 -0.000128667  0.077293837
  length of vectors
     6.024060313  8.898682974 12.937650353     0.176406819  0.119420642  0.077293944

VASP's OUTCAR for polymorph S12, relaxed in r2SCAN+D4
  FREE ENERGIE OF THE ION-ELECTRON SYSTEM (eV)
  ---------------------------------------------------
  free  energy   TOTEN  =      -690.19584176 eV
  energy  without entropy=     -690.19584176  energy(sigma->0) =     -690.19584176
  Edisp (eV):   -1.99199
  in kB      -0.70673    -0.74614    -0.48864     0.08374     0.02948    -0.00386
  external pressure =       -0.65 kB  Pullay stress =        0.00 kB
 VOLUME and BASIS-vectors are now :
 -----------------------------------------------------------------------------
  energy-cutoff  :      600.00
  volume of cell :      658.08
      direct lattice vectors                 reciprocal lattice vectors
     6.029829702 -0.001467992  0.000026980     0.165856619  0.059386228  0.000338138
    -3.016515558  8.424592997  0.012637232     0.000028898  0.118709775  0.000445566
    -0.009002429 -0.048625888 12.955724260    -0.000000374 -0.000115915  0.077185524
  length of vectors
     6.029829881  8.948368174 12.955818640     0.176168262  0.118710615  0.077185611

VASP's OUTCAR for polymorph S12, relaxed in r2SCAN+rVV10
  FREE ENERGIE OF THE ION-ELECTRON SYSTEM (eV)
  ---------------------------------------------------
  free  energy   TOTEN  =      -679.81244026 eV
  energy  without entropy=     -679.81244026  energy(sigma->0) =     -679.81244026
  in kB      -1.04619    -1.39610    -0.80601     0.09897    -0.03533     0.02547
  external pressure =       -1.08 kB  Pullay stress =        0.00 kB
 VOLUME and BASIS-vectors are now :
 -----------------------------------------------------------------------------
  energy-cutoff  :      600.00
  volume of cell :      647.85
      direct lattice vectors                 reciprocal lattice vectors
     6.016252766  0.000451122 -0.003163639     0.166221036 -0.060002983  0.000221123
     3.007080414  8.330309142  0.015253305    -0.000009204  0.120047590 -0.000384228
    -0.002261306  0.041375137 12.927220044     0.000040690 -0.000156333  0.077356660
  length of vectors
     6.016253615  8.856456158 12.927286455     0.176719664  0.120048205  0.077356828

VASP's OUTCAR for polymorph S145, relaxed in r2SCAN+D3(BJ)
  FREE ENERGIE OF THE ION-ELECTRON SYSTEM (eV)
  ---------------------------------------------------
  free  energy   TOTEN  =      -690.76464969 eV
  energy  without entropy=     -690.76464969  energy(sigma->0) =     -690.76464969
 Edisp (eV)   -2.84512
  in kB      -0.67253    -1.25028    -0.75769     0.12790     0.03554    -0.04188
  external pressure =       -0.89 kB  Pullay stress =        0.00 kB
 VOLUME and BASIS-vectors are now :
 -----------------------------------------------------------------------------
  energy-cutoff  :      600.00
  volume of cell :      608.40
      direct lattice vectors                 reciprocal lattice vectors
     7.131146287  0.006702624  0.008281887     0.140158925  0.043626887  0.025814132
    -2.352278903  7.556206689  0.001514905    -0.000160757  0.132285204  0.031360514
    -1.245201883 -2.676741960 11.284674260    -0.000102842 -0.000049777  0.088592606
  length of vectors
     7.131154246  7.913878813 11.664448054     0.149044285  0.135951767  0.088592680

VASP's OUTCAR for polymorph S145, relaxed in r2SCAN+D4
  FREE ENERGIE OF THE ION-ELECTRON SYSTEM (eV)
  ---------------------------------------------------
  free  energy   TOTEN  =      -690.06411187 eV
  energy  without entropy=     -690.06411187  energy(sigma->0) =     -690.06411187
  Edisp (eV):   -2.11890
  in kB      -0.75563    -1.31119    -0.84668     0.12449     0.04243    -0.02522
  external pressure =       -0.97 kB  Pullay stress =        0.00 kB
 VOLUME and BASIS-vectors are now :
 -----------------------------------------------------------------------------
  energy-cutoff  :      600.00
  volume of cell :      614.81
      direct lattice vectors                 reciprocal lattice vectors
     7.169279953  0.018865352  0.019744018     0.139299991  0.043271105  0.025478219
    -2.351991545  7.569014244  0.004426891    -0.000433049  0.131964814  0.031153218
    -1.238353783 -2.674854289 11.313450405    -0.000242934 -0.000127153  0.088333710
  length of vectors
     7.169331961  7.926024253 11.691130211     0.148074359  0.135592856  0.088334135

VASP's OUTCAR for polymorph S145, relaxed in r2SCAN+rVV10
  FREE ENERGIE OF THE ION-ELECTRON SYSTEM (eV)
  ---------------------------------------------------
  free  energy   TOTEN  =      -679.82190681 eV
  energy  without entropy=     -679.82190681  energy(sigma->0) =     -679.82190681
  in kB      -0.52173    -1.09153    -0.55512     0.15121     0.03582    -0.02430
  external pressure =       -0.72 kB  Pullay stress =        0.00 kB
 VOLUME and BASIS-vectors are now :
 -----------------------------------------------------------------------------
  energy-cutoff  :      600.00
  volume of cell :      604.79
      direct lattice vectors                 reciprocal lattice vectors
     7.114752587 -0.015730352 -0.013537781     0.140698309  0.043539213  0.025762606
    -2.337288319  7.553674494 -0.001107341     0.000352717  0.132499644  0.031410487
    -1.237371925 -2.667320923 11.265521443     0.000169112  0.000065345  0.088800466
  length of vectors
     7.114782856  7.907016901 11.642923326     0.149517186  0.136172313  0.088800651

VASP's OUTCAR for BaBr2, relaxed in r2SCAN+D3(BJ)
  FREE ENERGIE OF THE ION-ELECTRON SYSTEM (eV)
  ---------------------------------------------------
  free  energy   TOTEN  =      -249.22917580 eV
  energy  without entropy=     -249.22917580  energy(sigma->0) =     -249.22917580
 Edisp (eV)   -1.51053
  in kB      -0.23127    -0.24388    -0.22850     0.00000     0.00000     0.00000
  external pressure =       -0.23 kB  Pullay stress =        0.00 kB
 VOLUME and BASIS-vectors are now :
 -----------------------------------------------------------------------------
  energy-cutoff  :      600.00
  volume of cell :      405.89
      direct lattice vectors                 reciprocal lattice vectors
     0.000000000 -4.948063756  0.000000000    -0.000000000 -0.202099255 -0.000000000
    -8.257485146  0.000000000  0.000000000    -0.121102246 -0.000000000 -0.000000000
     0.000000000  0.000000000 -9.933945115    -0.000000000 -0.000000000 -0.100664941
  length of vectors
     4.948063756  8.257485146  9.933945115     0.202099255  0.121102246  0.100664941

VASP's OUTCAR for BaBr2, relaxed in r2SCAN+D4
  FREE ENERGIE OF THE ION-ELECTRON SYSTEM (eV)
  ---------------------------------------------------
  free  energy   TOTEN  =      -248.78299459 eV
  energy  without entropy=     -248.78299459  energy(sigma->0) =     -248.78299459
  Edisp (eV):   -1.05537
  in kB      -0.19249    -0.22263    -0.20733     0.00000     0.00000     0.00000
  external pressure =       -0.21 kB  Pullay stress =        0.00 kB
 VOLUME and BASIS-vectors are now :
 -----------------------------------------------------------------------------
  energy-cutoff  :      600.00
  volume of cell :      408.76
      direct lattice vectors                 reciprocal lattice vectors
     0.000000000 -4.962903244  0.000000000     0.000000000 -0.201494962  0.000000000
    -8.278135411  0.000000000  0.000000000    -0.120800150  0.000000000  0.000000000
     0.000000000  0.000000000 -9.949570007     0.000000000  0.000000000 -0.100506856
  length of vectors
     4.962903244  8.278135411  9.949570007     0.201494962  0.120800150  0.100506856

VASP's OUTCAR for BaBr2, relaxed in r2SCAN+rVV10
  FREE ENERGIE OF THE ION-ELECTRON SYSTEM (eV)
  ---------------------------------------------------
  free  energy   TOTEN  =      -244.64352553 eV
  energy  without entropy=     -244.64352553  energy(sigma->0) =     -244.64352553
  in kB      -0.12502    -0.13910    -0.12731     0.00000     0.00000     0.00000
  external pressure =       -0.13 kB  Pullay stress =        0.00 kB
 VOLUME and BASIS-vectors are now :
 -----------------------------------------------------------------------------
  energy-cutoff  :      600.00
  volume of cell :      403.87
      direct lattice vectors                 reciprocal lattice vectors
     0.000000000 -4.936275912  0.000000000    -0.000000000 -0.202581869 -0.000000000
    -8.242791411  0.000000000  0.000000000    -0.121318125 -0.000000000 -0.000000000
     0.000000000  0.000000000 -9.925930541    -0.000000000 -0.000000000 -0.100746222
  length of vectors
     4.936275912  8.242791411  9.925930541     0.202581869  0.121318125  0.100746222

VASP's OUTCAR for CaO, relaxed in r2SCAN+D3(BJ)
  FREE ENERGIE OF THE ION-ELECTRON SYSTEM (eV)
  ---------------------------------------------------
  free  energy   TOTEN  =       -24.71554448 eV
  energy  without entropy=      -24.71554448  energy(sigma->0) =      -24.71554448
 Edisp (eV)   -0.26553
  in kB      -1.68605    -1.68605    -1.68605     0.00000    -0.00000     0.00000
  external pressure =       -1.69 kB  Pullay stress =        0.00 kB
 VOLUME and BASIS-vectors are now :
 -----------------------------------------------------------------------------
  energy-cutoff  :      600.00
  volume of cell :       27.14
      direct lattice vectors                 reciprocal lattice vectors
     0.000000000  2.385104392  2.385104392    -0.209634430  0.209634430  0.209634430
     2.385104392  0.000000000  2.385104392     0.209634430 -0.209634430  0.209634430
     2.385104392  2.385104392  0.000000000     0.209634430  0.209634430 -0.209634430
  length of vectors
     3.373046979  3.373046979  3.373046979     0.363097484  0.363097484  0.363097484

VASP's OUTCAR for CaO, relaxed in r2SCAN+D4
  FREE ENERGIE OF THE ION-ELECTRON SYSTEM (eV)
  ---------------------------------------------------
  free  energy   TOTEN  =       -24.57691746 eV
  energy  without entropy=      -24.57691746  energy(sigma->0) =      -24.57691746
  Edisp (eV):   -0.12551
  in kB      -1.80204    -1.80204    -1.80204     0.00000     0.00000    -0.00000
  external pressure =       -1.80 kB  Pullay stress =        0.00 kB
 VOLUME and BASIS-vectors are now :
 -----------------------------------------------------------------------------
  energy-cutoff  :      600.00
  volume of cell :       27.32
      direct lattice vectors                 reciprocal lattice vectors
     0.000000000  2.390510671  2.390510671    -0.209160330  0.209160330  0.209160330
     2.390510671  0.000000000  2.390510671     0.209160330 -0.209160330  0.209160330
     2.390510671  2.390510671  0.000000000     0.209160330  0.209160330 -0.209160330
  length of vectors
     3.380692612  3.380692612  3.380692612     0.362276318  0.362276318  0.362276318

VASP's OUTCAR for CaO, relaxed in r2SCAN+rVV10
  FREE ENERGIE OF THE ION-ELECTRON SYSTEM (eV)
  ---------------------------------------------------
  free  energy   TOTEN  =       -24.03057720 eV
  energy  without entropy=      -24.03057720  energy(sigma->0) =      -24.03057720
  in kB      -1.60533    -1.60533    -1.60533    -0.00000     0.00000     0.00000
  external pressure =       -1.61 kB  Pullay stress =        0.00 kB
 VOLUME and BASIS-vectors are now :
 -----------------------------------------------------------------------------
  energy-cutoff  :      600.00
  volume of cell :       27.25
      direct lattice vectors                 reciprocal lattice vectors
    -0.000000000  2.388453225  2.388453225    -0.209340503  0.209340503  0.209340503
     2.388453225  0.000000000  2.388453225     0.209340503 -0.209340503  0.209340503
     2.388453225  2.388453225  0.000000000     0.209340503  0.209340503 -0.209340503
  length of vectors
     3.377782944  3.377782944  3.377782944     0.362588388  0.362588388  0.362588388

VASP's OUTCAR for PbO (Pbcm), relaxed in r2SCAN+D3(BJ)
  FREE ENERGIE OF THE ION-ELECTRON SYSTEM (eV)
  ---------------------------------------------------
  free  energy   TOTEN  =     -2072.61859717 eV
  energy  without entropy=    -2072.61859717  energy(sigma->0) =    -2072.61859717
 Edisp (eV)   -7.10145
  in kB      -1.62389    -1.93533    -1.83775    -0.00000     0.00000     0.00000
  external pressure =       -1.80 kB  Pullay stress =        0.00 kB
 VOLUME and BASIS-vectors are now :
 -----------------------------------------------------------------------------
  energy-cutoff  :      600.00
  volume of cell :     1292.70
      direct lattice vectors                 reciprocal lattice vectors
     5.081094218  0.000000000  0.000000000     0.196808002  0.000000000  0.000000000
     0.000000000  5.641495529  0.000000000     0.000000000  0.177257962  0.000000000
     0.000000000  0.000000000 45.096833414     0.000000000  0.000000000  0.022174506
  length of vectors
     5.081094218  5.641495529 45.096833414     0.196808002  0.177257962  0.022174506

VASP's OUTCAR for PbO (Pbcm), relaxed in r2SCAN+D4
  FREE ENERGIE OF THE ION-ELECTRON SYSTEM (eV)
  ---------------------------------------------------
  free  energy   TOTEN  =     -2071.59879081 eV
  energy  without entropy=    -2071.59879081  energy(sigma->0) =    -2071.59879081
  Edisp (eV):   -6.02757
  in kB      -1.18201    -1.50334    -1.42156    -0.00000     0.00000     0.00000
  external pressure =       -1.37 kB  Pullay stress =        0.00 kB
 VOLUME and BASIS-vectors are now :
 -----------------------------------------------------------------------------
  energy-cutoff  :      600.00
  volume of cell :     1304.14
      direct lattice vectors                 reciprocal lattice vectors
     5.117690625  0.000000000  0.000000000     0.195400635  0.000000000  0.000000000
     0.000000000  5.646032653  0.000000000     0.000000000  0.177115518  0.000000000
     0.000000000  0.000000000 45.134377014     0.000000000  0.000000000  0.022156061
  length of vectors
     5.117690625  5.646032653 45.134377014     0.195400635  0.177115518  0.022156061

VASP's OUTCAR for PbO (Pbcm), relaxed in r2SCAN+rVV10
  FREE ENERGIE OF THE ION-ELECTRON SYSTEM (eV)
  ---------------------------------------------------
  free  energy   TOTEN  =     -2043.52163179 eV
  energy  without entropy=    -2043.52163179  energy(sigma->0) =    -2043.52163179
  in kB      -1.65519    -1.13564    -1.08425     0.00000     0.00000     0.00000
  external pressure =       -1.29 kB  Pullay stress =        0.00 kB
 VOLUME and BASIS-vectors are now :
 -----------------------------------------------------------------------------
  energy-cutoff  :      600.00
  volume of cell :     1276.07
      direct lattice vectors                 reciprocal lattice vectors
     5.023500267  0.000000000  0.000000000     0.199064387  0.000000000  0.000000000
     0.000000000  5.637132302  0.000000000     0.000000000  0.177395162  0.000000000
     0.000000000  0.000000000 45.061982751     0.000000000  0.000000000  0.022191656
  length of vectors
     5.023500267  5.637132302 45.061982751     0.199064387  0.177395162  0.022191656

VASP's OUTCAR for PbO (form 2), relaxed in r2SCAN+D3(BJ)
  FREE ENERGIE OF THE ION-ELECTRON SYSTEM (eV)
  ---------------------------------------------------
  free  energy   TOTEN  =      -259.02559332 eV
  energy  without entropy=     -259.02559332  energy(sigma->0) =     -259.02559332
 Edisp (eV)   -0.91775
  in kB      -1.41235    -1.74798    -0.59532     0.00000    -0.00000     0.00000
  external pressure =       -1.25 kB  Pullay stress =        0.00 kB
 VOLUME and BASIS-vectors are now :
 -----------------------------------------------------------------------------
  energy-cutoff  :      600.00
  volume of cell :      156.02
      direct lattice vectors                 reciprocal lattice vectors
     0.000000000  0.000000000 -4.717716739    -0.000000000 -0.000000000 -0.211966944
     0.000000000 -5.551174260  0.000000000    -0.000000000 -0.180142066 -0.000000000
    -5.957659992  0.000000000  0.000000000    -0.167851136 -0.000000000 -0.000000000
  length of vectors
     4.717716739  5.551174260  5.957659992     0.211966944  0.180142066  0.167851136

VASP's OUTCAR for PbO (form 2), relaxed in r2SCAN+D4
  FREE ENERGIE OF THE ION-ELECTRON SYSTEM (eV)
  ---------------------------------------------------
  free  energy   TOTEN  =      -258.89379519 eV
  energy  without entropy=     -258.89379519  energy(sigma->0) =     -258.89379519
  Edisp (eV):   -0.77802
  in kB      -2.24328    -1.90152     0.06780     0.00000    -0.00000     0.00000
  external pressure =       -1.36 kB  Pullay stress =        0.00 kB
 VOLUME and BASIS-vectors are now :
 -----------------------------------------------------------------------------
  energy-cutoff  :      600.00
  volume of cell :      157.52
      direct lattice vectors                 reciprocal lattice vectors
     0.000000000  0.000000000 -4.720402567    -0.000000000 -0.000000000 -0.211846339
     0.000000000 -5.566849642  0.000000000    -0.000000000 -0.179634814 -0.000000000
    -5.994316003  0.000000000  0.000000000    -0.166824705 -0.000000000 -0.000000000
  length of vectors
     4.720402567  5.566849642  5.994316003     0.211846339  0.179634814  0.166824705

VASP's OUTCAR for PbO (form 2), relaxed in r2SCAN+rVV10
  FREE ENERGIE OF THE ION-ELECTRON SYSTEM (eV)
  ---------------------------------------------------
  free  energy   TOTEN  =      -255.41032504 eV
  energy  without entropy=     -255.41032504  energy(sigma->0) =     -255.41032504
  in kB      -1.65881    -1.09326    -0.07621     0.00000     0.00000     0.00000
  external pressure =       -0.94 kB  Pullay stress =        0.00 kB
 VOLUME and BASIS-vectors are now :
 -----------------------------------------------------------------------------
  energy-cutoff  :      600.00
  volume of cell :      154.41
      direct lattice vectors                 reciprocal lattice vectors
     0.000000000  0.000000000  4.713808214     0.000000000  0.000000000  0.212142700
     5.521484152  0.000000000  0.000000000     0.181110725  0.000000000  0.000000000
     0.000000000  5.932706252  0.000000000     0.000000000  0.168557140  0.000000000
  length of vectors
     4.713808214  5.521484152  5.932706252     0.212142700  0.181110725  0.168557140

VASP's OUTCAR for Pb13Br6O10, relaxed in r2SCAN+D3(BJ)
  FREE ENERGIE OF THE ION-ELECTRON SYSTEM (eV)
  ---------------------------------------------------
  free  energy   TOTEN  =     -1816.15658523 eV
  energy  without entropy=    -1816.15658523  energy(sigma->0) =    -1816.15658523
 Edisp (eV)   -6.67165
  in kB      -0.94689    -0.91152    -0.78311     0.00000     0.00000     0.08795
  external pressure =       -0.88 kB  Pullay stress =        0.00 kB
 VOLUME and BASIS-vectors are now :
 -----------------------------------------------------------------------------
  energy-cutoff  :      600.00
  volume of cell :     1402.43
      direct lattice vectors                 reciprocal lattice vectors
     0.000000000 -7.184447367  0.000000000    -0.060721717 -0.139189551 -0.008989377
    -8.234402194  3.592223683  0.000783569    -0.121443435 -0.000000000 -0.017978754
     3.509524870  0.000000000-23.706246070    -0.000004014 -0.000000000 -0.042183570
  length of vectors
     7.184447367  8.983843894 23.964616992     0.152123854  0.122767029  0.042183570

VASP's OUTCAR for Pb13Br6O10, relaxed in r2SCAN+D4
  FREE ENERGIE OF THE ION-ELECTRON SYSTEM (eV)
  ---------------------------------------------------
  free  energy   TOTEN  =     -1815.11681521 eV
  energy  without entropy=    -1815.11681521  energy(sigma->0) =    -1815.11681521
  Edisp (eV):   -5.58183
  in kB      -1.07182    -1.02670    -0.88546     0.00000     0.00000     0.07268
  external pressure =       -0.99 kB  Pullay stress =        0.00 kB
 VOLUME and BASIS-vectors are now :
 -----------------------------------------------------------------------------
  energy-cutoff  :      600.00
  volume of cell :     1414.77
      direct lattice vectors                 reciprocal lattice vectors
    -0.000000000 -7.212256998  0.000000000    -0.060616137 -0.138652852 -0.008956613
    -8.248656119  3.606128499  0.000186801    -0.121232275 -0.000000000 -0.017913227
     3.513880551  0.000000000-23.781071715    -0.000000952 -0.000000000 -0.042050390
  length of vectors
     7.212256998  9.002471358 24.039274707     0.151588754  0.122548554  0.042050390

VASP's OUTCAR for Pb13Br6O10, relaxed in r2SCAN+rVV10
  FREE ENERGIE OF THE ION-ELECTRON SYSTEM (eV)
  ---------------------------------------------------
  free  energy   TOTEN  =     -1790.12354088 eV
  energy  without entropy=    -1790.12354088  energy(sigma->0) =    -1790.12354088
  in kB      -1.35125    -1.36732    -1.16830     0.00000    -0.00000     0.09443
  external pressure =       -1.30 kB  Pullay stress =        0.00 kB
 VOLUME and BASIS-vectors are now :
 -----------------------------------------------------------------------------
  energy-cutoff  :      600.00
  volume of cell :     1395.10
      direct lattice vectors                 reciprocal lattice vectors
     0.000000000 -7.167851430 -0.000000000    -0.060778489 -0.139511820 -0.008910692
    -8.228436231  3.583925715  0.012560302    -0.121556978  0.000000000 -0.017821383
     3.468626153 -0.000000000-23.658977834    -0.000064533  0.000000000 -0.042276714
  length of vectors
     7.167851430  8.975067916 23.911892429     0.152436784  0.122856423  0.042276763

VASP's OUTCAR for Ba4Br6O, relaxed in r2SCAN+D3(BJ)
  FREE ENERGIE OF THE ION-ELECTRON SYSTEM (eV)
  ---------------------------------------------------
  free  energy   TOTEN  =      -454.54530725 eV
  energy  without entropy=     -454.54530725  energy(sigma->0) =     -454.54530725
 Edisp (eV)   -2.55320
  in kB      -0.30391    -0.30391    -0.43496     0.00000    -0.00000     0.00000
  external pressure =       -0.35 kB  Pullay stress =        0.00 kB
 VOLUME and BASIS-vectors are now :
 -----------------------------------------------------------------------------
  energy-cutoff  :      600.00
  volume of cell :      730.99
      direct lattice vectors                 reciprocal lattice vectors
     0.000000000  0.000000000  7.901042352     0.000000000  0.000000000  0.126565579
    10.335925408  0.000000000  0.000000000     0.096749924  0.055858595  0.000000000
    -5.167962704  8.951173975  0.000000000    -0.000000000  0.111717190  0.000000000
  length of vectors
     7.901042352 10.335925408 10.335925408     0.126565579  0.111717190  0.111717190

VASP's OUTCAR for Ba4Br6O, relaxed in r2SCAN+D4
  FREE ENERGIE OF THE ION-ELECTRON SYSTEM (eV)
  ---------------------------------------------------
  free  energy   TOTEN  =      -453.67378930 eV
  energy  without entropy=     -453.67378930  energy(sigma->0) =     -453.67378930
  Edisp (eV):   -1.66638
  in kB      -0.35241    -0.35241    -0.46908     0.00000     0.00000     0.00000
  external pressure =       -0.39 kB  Pullay stress =        0.00 kB
 VOLUME and BASIS-vectors are now :
 -----------------------------------------------------------------------------
  energy-cutoff  :      600.00
  volume of cell :      736.31
      direct lattice vectors                 reciprocal lattice vectors
     0.000000000  0.000000000  7.927682364     0.000000000 -0.000000000  0.126140271
    10.356007701  0.000000000  0.000000000     0.096562307  0.055750274 -0.000000000
    -5.178003850  8.968565751  0.000000000    -0.000000000  0.111500548  0.000000000
  length of vectors
     7.927682364 10.356007701 10.356007701     0.126140271  0.111500548  0.111500548

VASP's OUTCAR for Ba4Br6O, relaxed in r2SCAN+rVV10
  FREE ENERGIE OF THE ION-ELECTRON SYSTEM (eV)
  ---------------------------------------------------
  free  energy   TOTEN  =      -446.09939723 eV
  energy  without entropy=     -446.09939723  energy(sigma->0) =     -446.09939723
  in kB      -0.32454    -0.32454    -0.53029     0.00000     0.00000     0.00000
  external pressure =       -0.39 kB  Pullay stress =        0.00 kB
 VOLUME and BASIS-vectors are now :
 -----------------------------------------------------------------------------
  energy-cutoff  :      600.00
  volume of cell :      727.91
      direct lattice vectors                 reciprocal lattice vectors
     0.000000000  0.000000000  7.874461546    -0.000000000 -0.000000000  0.126992810
    10.331467152 -0.000000000  0.000000000     0.096791674  0.055882699 -0.000000000
    -5.165733576  8.947313012  0.000000000     0.000000000  0.111765398 -0.000000000
  length of vectors
     7.874461546 10.331467152 10.331467152     0.126992810  0.111765398  0.111765398
